# Local structure and the atoms' vibrations: Rb9Ca5Sn4H27, polymorph S7

The nominal charges in Rb9Ca5Sn4H27 are Rb +1, Ca +2, Sn +2 and H -1.

Local structure and the atoms' vibrations of polymorph S7: near contacts, from the learned potential's harmonic phonons
| Pair | Contacts in the primitive cell | Mean length (Å) | Static variance (Å²) | Thermal σ² at 20 K (Å²) | At 300 K | Range of lengths (Å) | Range of σ² at 300 K |
| --- | --- | --- | --- | --- | --- | --- | --- |
| H–H | 2 | 0.749 | 0.0000 | 0.0078 | 0.0078 | 0.749 to 0.749 | 0.0078 to 0.0078 |
| Ca–H | 34 | 2.301 | 0.0089 | 0.0206 | 0.0245 | 2.155 to 2.518 | 0.0165 to 0.0568 |
| Rb–H | 73 | 3.066 | 0.0342 | 0.0391 | 0.0907 | 2.691 to 3.576 | 0.0315 to 0.3818 |
| Sn–H | 8 | 1.802 | 0.0004 | 0.0109 | 0.0110 | 1.783 to 1.834 | 0.0105 to 0.0118 |

The atoms' vibrations in S7, where β is the reduced partition function ratio for a nominal isotope one unit heavier than the element's mean mass
| Element | Kinetic energy at 300 K (meV) | Mean force constant (N/m) | 1000 ln β per mass unit at 300 K | At 600 K |
| --- | --- | --- | --- | --- |
| H | 84.76 | 68 | 885.76 | 297.75 |
| Ca | 42.07 | 116 | 3.10 | 0.83 |
| Rb | 39.14 | 25 | 0.16 | 0.04 |
| Sn | 39.97 | 149 | 0.38 | 0.11 |

Limits and warnings
The motion is harmonic, so the peaks are symmetric. These values have no error bar of their own.
In S7 87% of the rms force at 100 K isn't harmonic, so its values at that temperature and above are rough.
No separate long-range electric term is added to the phonons, so the splitting of longitudinal from transverse optical modes is missing at Γ and rough near it.
The Rb–H shell has no clear end, as the next distance after 3.576 Å is 3.688 Å.
No G(r) is given for neutrons, since the mean scattering length that divides it is near zero or isn't tabulated.
Hydrogen's ln β is rough, since it is first order in a mass that doubles.

Wall time and hardware
The phonons, the pair distributions and the neutron spectra together, in the learned potential, for S7 (45 atoms in the cell): 23 s on one H100 and 20 CPU cores, both shared with up to five other calculations.
